# A pull to the peak of the stress for F1-1: ScTl8FeBr12Cl2

Its self-consistent runs, the preliminary ones and those for corrections included. Energies and band edges depend on the cutoff and k-points, and different programs and functionals share no zero. A gap that is reported also takes in k-points off these meshes
| Program | Functional | Cutoff (eV) | Cell | Å³/atom | k-points | Energy (eV) | Band edges on its mesh (eV) | Pressure (GPa) | Largest force (eV/Å) |
| --- | --- | --- | --- | --- | --- | --- | --- | --- | --- |
| Our DFT code | r2scan+rvv10 (spin) | 500 | Tl16Fe2Sc2Br24Cl4 | 31.251 | 6 | −267916.82874 | 3.7998 4.8553 | −0.100 | 0.0304 |
| Our DFT code | r2scan+rvv10 (spin) | 500 | Tl16Fe2Sc2Br24Cl4 | 31.041 | 6 | −267916.84391 | 3.8749 4.9393 | −0.001 | 0.0034 |
| Our DFT code | r2scan+rvv10 (spin) | 500 | Tl16Fe2Sc2Br24Cl4 | 31.041 | 19 | −267916.84384 | 3.8845 4.9394 | −0.001 | 0.0036 |
| Our DFT code | r2scan+rvv10 (spin) | 500 | Tl16Fe2Sc2Br24Cl4 | 31.177 | 7 | −267916.83285 | 3.7826 4.8914 | −0.104 | 0.0019 |
| Our DFT code | r2scan+rvv10 (spin) | 500 | Tl16Fe2Sc2Br24Cl4 | 31.540 | 7 | −267916.81639 | 3.6402 4.7719 | −0.305 | 0.0016 |
| Our DFT code | r2scan+rvv10 (spin) | 500 | Tl16Fe2Sc2Br24Cl4 | 31.429 | 7 | −267916.81514 | 3.6870 4.8094 | −0.284 | 0.0007 |
| Our DFT code | r2scan+rvv10 (spin) | 500 | Tl16Fe2Sc2Br24Cl4 | 31.175 | 7 | −267916.82529 | 3.7771 4.8917 | −0.116 | 0.0021 |
| Our DFT code | r2scan+rvv10 (spin) | 500 | Tl16Fe2Sc2Br24Cl4 | 31.138 | 7 | −267916.83347 | 3.7990 4.9040 | −0.072 | 0.0014 |
| Our DFT code | r2scan+rvv10 (spin) | 500 | Tl16Fe2Sc2Br24Cl4 | 31.407 | 7 | −267916.68643 | 3.6877 4.8110 | −0.238 | 0.0013 |
| Our DFT code | r2scan+rvv10 (spin) | 500 | Tl16Fe2Sc2Br24Cl4 | 31.478 | 7 | −267916.68701 | 3.6595 4.7880 | −0.283 | 0.0019 |
| Our DFT code | r2scan+rvv10 (spin) | 500 | Tl16Fe2Sc2Br24Cl4 | 31.885 | 7 | −267916.25311 | 3.5300 4.6620 | −0.445 | 0.0013 |
| Our DFT code | r2scan+rvv10 (spin) | 500 | Tl16Fe2Sc2Br24Cl4 | 31.989 | 7 | −267916.25532 | 3.4930 4.6289 | −0.509 | 0.0014 |
| Our DFT code | r2scan+rvv10 (spin) | 500 | Tl16Fe2Sc2Br24Cl4 | 32.455 | 7 | −267915.62606 | 3.3789 4.4999 | −0.557 | 0.0013 |
| Our DFT code | r2scan+rvv10 (spin) | 500 | Tl16Fe2Sc2Br24Cl4 | 32.638 | 7 | −267915.62960 | 3.3139 4.4449 | −0.645 | 0.0022 |
| Our DFT code | r2scan+rvv10 (spin) | 500 | Tl16Fe2Sc2Br24Cl4 | 33.252 | 7 | −267914.92447 | 3.1399 4.2643 | −0.599 | 0.0012 |
| Our DFT code | r2scan+rvv10 (spin) | 500 | Tl16Fe2Sc2Br24Cl4 | 33.426 | 7 | −267914.93927 | 3.0843 4.2106 | −0.639 | 0.0019 |
| Our DFT code | r2scan+rvv10 (spin) | 500 | Tl16Fe2Sc2Br24Cl4 | 33.559 | 7 | −267914.95314 | 3.0492 4.1685 | −0.636 | 0.0016 |
| Our DFT code | r2scan+rvv10 (spin) | 500 | Tl16Fe2Sc2Br24Cl4 | 33.566 | 7 | −267914.95477 | 3.0492 4.1661 | −0.630 | 0.0011 |
| Our DFT code | r2scan+rvv10 (spin) | 500 | Tl16Fe2Sc2Br24Cl4 | 32.318 | 7 | −267915.96004 | 3.4006 4.5339 | −0.607 | 0.0017 |
| Our DFT code | r2scan+rvv10 (spin) | 500 | Tl16Fe2Sc2Br24Cl4 | 33.108 | 7 | −267915.28595 | 3.1799 4.3087 | −0.655 | 0.0021 |
| Our DFT code | r2scan+rvv10 (spin) | 500 | Tl16Fe2Sc2Br24Cl4 | 33.109 | 7 | −267915.28575 | 3.1782 4.3083 | −0.663 | 0.0021 |
| Our DFT code | r2scan+rvv10 (spin) | 500 | Tl16Fe2Sc2Br24Cl4 | 33.092 | 7 | −267915.28539 | 3.1829 4.3137 | −0.664 | 0.0021 |
| Our DFT code | r2scan+rvv10 (spin) | 500 | Tl16Fe2Sc2Br24Cl4 | 33.331 | 7 | −267915.11691 | 3.1146 4.2398 | −0.650 | 0.0019 |
| Our DFT code | r2scan+rvv10 (spin) | 500 | Tl16Fe2Sc2Br24Cl4 | 33.318 | 7 | −267915.11628 | 3.1181 4.2438 | −0.649 | 0.0015 |
